# A search for the first reaction for S3: Na4Li4In5Cu5P6

Its self-consistent runs, the preliminary ones and those for corrections included. Energies and band edges depend on the cutoff and k-points, and different programs and functionals share no zero
| Program | Functional | Cutoff (eV) | Cell | Å³/atom | k-points | Energy (eV) | Pressure (GPa) | Largest force (eV/Å) |
| --- | --- | --- | --- | --- | --- | --- | --- | --- |
| VASP | r2scan+rvv10 (spin) | 500 | Cu4In2 | 14.629 | 8 | −87.20751 |  | 0.0000 |
| VASP | r2scan+rvv10 | 600 | Cu4In2 | 14.437 | 10 | −87.00006 | −0.162 | 0.0000 |
| VASP | r2scan+rvv10 (spin) | 500 | Cu4In2 | 14.437 | 20 | −86.89046 |  | 0.0000 |
| VASP | r2scan+rvv10 | 500 | Cu4In2 | 14.437 | 20 | −86.89046 |  | 0.0000 |
| VASP | r2scan+rvv10 | 600 | Cu4In2 | 14.437 | 29 | −86.88613 | −0.114 | 0.0000 |
| VASP | r2scan+rvv10 (spin) | 500 | In1P1 | 25.702 | 10 | −31.77505 |  | 0.0000 |
| VASP | r2scan+rvv10 | 600 | In1P1 | 25.498 | 10 | −31.77584 | −0.016 | 0.0000 |
| VASP | r2scan+rvv10 | 600 | In1P1 | 25.498 | 20 | −31.80353 | −0.022 | 0.0000 |
| VASP | r2scan+rvv10 (spin) | 500 | Na1Cu2P2 | 14.869 | 12 | −43.94650 |  | 0.0308 |
| VASP | r2scan+rvv10 | 600 | Na1Cu2P2 | 14.674 | 21 | −44.04420 | 0.034 | 0.0238 |
| VASP | r2scan+rvv10 (spin) | 500 | Na1Cu2P2 | 14.674 | 48 | −44.00788 |  | 0.0547 |
| VASP | r2scan+rvv10 | 500 | Na1Cu2P2 | 14.674 | 48 | −44.00788 |  | 0.0544 |
| VASP | r2scan+rvv10 | 600 | Na1Cu2P2 | 14.674 | 66 | −44.00413 | 0.060 | 0.0382 |
| VASP | r2scan+rvv10 (spin) | 500 | In2Li6P4 | 18.041 | 6 | −112.70128 |  | 0.0139 |
| VASP | r2scan+rvv10 | 600 | In2Li6P4 | 17.920 | 5 | −112.56325 | 0.021 | 0.0025 |
| VASP | r2scan+rvv10 | 600 | In2Li6P4 | 17.920 | 18 | −112.73897 | −0.184 | 0.0499 |
| VASP | r2scan+rvv10 (spin) | 500 | Na8Li4In4P8 | 20.996 | 6 | −217.02266 |  | 0.0739 |
| VASP | r2scan+rvv10 | 600 | Na8Li4In4P8 | 20.670 | 5 | −216.82774 | −0.002 | 0.0104 |
| VASP | r2scan+rvv10 | 600 | Na8Li4In4P8 | 20.670 | 14 | −217.11975 | −0.033 | 0.0659 |
| VASP | r2scan+rvv10 (spin) | 500 | Al10O16 | 9.125 | 8 | −240.58110 |  | 0.3450 |
| VASP | r2scan+rvv10 (spin) | 600 | Al10O16 | 9.067 | 8 | −240.60409 | 0.070 | 0.0062 |
| VASP | r2scan+rvv10 | 500 | Al10O16 | 9.067 | 10 | −240.20854 |  | 0.4591 |
| VASP | r2scan+rvv10 (spin) | 500 | Al10O16 | 9.067 | 10 | −240.61187 |  | 0.0062 |
| VASP | r2scan+rvv10 (spin) | 500 | Al10O16 | 9.067 | 10 | −240.59540 |  | 0.0713 |
| VASP | r2scan+rvv10 (spin) | 500 | Al10O16 | 9.067 | 18 | −240.59589 |  | 0.0715 |
| VASP | r2scan+rvv10 (spin) | 600 | Al10O16 | 9.067 | 24 | −240.60616 | 0.078 | 0.0064 |
| VASP | r2scan+rvv10 (spin) | 500 | Al4O6 | 8.514 | 13 | −95.09788 |  | 0.0292 |
| VASP | r2scan+rvv10 | 600 | Al4O6 | 8.441 | 10 | −95.10422 | 0.030 | 0.0027 |
| VASP | r2scan+rvv10 | 600 | Al4O6 | 8.441 | 32 | −95.10554 | 0.064 | 0.0028 |
| VASP | r2scan+rvv10 (spin) | 500 | Al4O6 | 9.364 | 20 | −94.79500 |  | 0.0631 |
| VASP | r2scan+rvv10 | 600 | Al4O6 | 9.300 | 13 | −94.79479 | 0.026 | 0.0050 |
| VASP | r2scan+rvv10 | 600 | Al4O6 | 9.300 | 69 | −94.79678 | 0.013 | 0.0050 |
| VASP | r2scan+rvv10 (spin) | 500 | Al16O24 | 8.998 | 8 | −379.15759 |  | 0.0680 |
| VASP | r2scan+rvv10 | 600 | Al16O24 | 8.921 | 6 | −379.18509 | −0.020 | 0.0148 |
| VASP | r2scan+rvv10 | 600 | Al16O24 | 8.921 | 18 | −379.18873 | 0.034 | 0.0150 |
| VASP | r2scan+rvv10 (spin) | 500 | Li1Al1O2 | 7.961 | 28 | −34.36705 |  | 0.0672 |
| VASP | r2scan+rvv10 | 600 | Li1Al1O2 | 7.921 | 16 | −34.37169 | 0.074 | 0.0073 |
| VASP | r2scan+rvv10 | 600 | Li1Al1O2 | 7.921 | 88 | −34.37226 | 0.076 | 0.0078 |
| VASP | r2scan+rvv10 (spin) | 500 | Na8Li4Al4P8 | 18.930 | 6 | −158.65142 |  | 0.0754 |
| VASP | r2scan+rvv10 | 600 | Na8Li4Al4P8 | 18.594 | 5 | −158.54741 | 0.029 | 0.0152 |
| VASP | r2scan+rvv10 | 600 | Na8Li4Al4P8 | 18.594 | 16 | −158.73835 | 0.053 | 0.0709 |
